# Inelastic neutron scattering: Sr3Y13Al4, polymorph S14

Sr3Y13Al4 is treated as an alloy, with no charges.

Inelastic neutron scattering of polymorph S14: peaks of a powder's coherent one-phonon spectrum at 20 K, from the learned potential's phonons, averaged over Q from 2 to 10 1/Å
A peak is a bin, 0.44 meV wide, that stands over three combined standard errors above the dip between it and any higher one. The search starts after the first bin that lies wholly above 0.1 THz, and at most the ten highest are listed.
| Energy (meV) | THz | S (fm² per meV and atom) | Standard error of S over ten batches of directions |
| --- | --- | --- | --- |
| 5.0 | 1.21 | 0.2656 | ±0.0142 |
| 9.4 | 2.26 | 0.2826 | ±0.0052 |
| 10.7 | 2.58 | 0.3171 | ±0.0064 |
| 12.0 | 2.90 | 0.2834 | ±0.0057 |
| 14.2 | 3.42 | 0.2587 | ±0.0042 |
| 16.8 | 4.05 | 0.2151 | ±0.0060 |
| 18.5 | 4.48 | 0.1618 | ±0.0051 |
| 25.5 | 6.16 | 0.0359 | ±0.0013 |
| 28.5 | 6.90 | 0.1103 | ±0.0019 |
| 29.8 | 7.21 | 0.0694 | ±0.0017 |

Limits and warnings
The bars cover the sampling alone. Incoherent scattering, absorption, scattering by several phonons and the modes' widths are left out, as is which Q and E an instrument can reach.
With the force constants interpolated between the supercell's own wave vectors, S14 has imaginary modes down to 0.18i THz, which are left out of any sum that meets them. At q = (−1, 7/15, 8/15) in the conventional cell's reciprocal axes, interpolation gives 0.18i THz, and a supercell that holds that wave vector gives 0.19i THz. So the potential has a weak instability there, and values that hang on the lowest modes are unsure.

Wall time and hardware
The phonons, the pair distributions and the neutron spectra together, in the learned potential, for S14 (20 atoms in the cell): 15 s on one H100 and 20 CPU cores, both shared with up to five other calculations.
